# A search for the whole electrode reaction for S1: Al5N3P2O12

Its self-consistent runs, the preliminary ones and those for corrections included. Energies and band edges depend on the cutoff and k-points, and different programs and functionals share no zero
| Program | Functional | Cutoff (eV) | Cell | Å³/atom | k-points | Energy (eV) | Pressure (GPa) | Largest force (eV/Å) |
| --- | --- | --- | --- | --- | --- | --- | --- | --- |
| VASP | r2scan+rvv10 (spin) | 500 | N4 | 22.291 | 15 | −36.05273 |  | 0.8849 |
| VASP | r2scan+rvv10 | 600 | N4 | 20.298 | 9 | −36.10098 | 0.019 | 0.0264 |
| VASP | r2scan+rvv10 | 600 | N4 | 20.013 | 9 | −36.10137 | 0.050 | 0.0315 |
| VASP | r2scan+rvv10 | 600 | N4 | 20.013 | 39 | −36.10162 | −0.013 | 0.0309 |
| VASP | r2scan+rvv10 (spin) | 500 | Al4O6 | 8.514 | 13 | −95.09788 |  | 0.0294 |
| VASP | r2scan+rvv10 | 600 | Al4O6 | 8.441 | 10 | −95.10422 | 0.030 | 0.0027 |
| VASP | r2scan+rvv10 | 600 | Al4O6 | 8.441 | 32 | −95.10554 | 0.064 | 0.0028 |
| VASP | r2scan+rvv10 (spin) | 500 | P6N10 | 12.344 | 12 | −150.25717 |  | 0.0940 |
| VASP | r2scan+rvv10 | 600 | P6N10 | 12.199 | 10 | −150.32296 | −0.011 | 0.0269 |
| VASP | r2scan+rvv10 | 600 | P6N10 | 12.199 | 39 | −150.32300 | −0.020 | 0.0254 |
| VASP | r2scan+rvv10 (spin) | 500 | Al6P6O24 | 13.251 | 6 | −335.39724 |  | 0.1017 |
| VASP | r2scan+rvv10 | 600 | Al6P6O24 | 12.320 | 6 | −335.66631 | −0.069 | 0.0265 |
| VASP | r2scan+rvv10 | 600 | Al6P6O24 | 12.320 | 18 | −335.66631 | −0.081 | 0.0267 |
| VASP | r2scan+rvv10 (spin) | 500 | Al3P3O12 | 13.005 | 7 | −167.78869 |  | 0.0432 |
| VASP | r2scan+rvv10 | 600 | Al3P3O12 | 12.498 | 7 | −167.84799 | 0.056 | 0.0208 |
| VASP | r2scan+rvv10 | 600 | Al3P3O12 | 12.498 | 17 | −167.84807 | 0.032 | 0.0203 |
| VASP | r2scan+rvv10 (spin) | 500 | Li3Al2 | 16.378 | 13 | −26.30710 |  | 0.3037 |
| VASP | r2scan+rvv10 | 600 | Li3Al2 | 16.043 | 16 | −26.46804 | −0.002 | 0.0063 |
| VASP | r2scan+rvv10 | 600 | Li3Al2 | 16.043 | 72 | −26.45002 | 0.024 | 0.0553 |
| VASP | r2scan+rvv10 (spin) | 500 | Al2N2 | 10.408 | 21 | −38.05245 |  | 0.0016 |
| VASP | r2scan+rvv10 | 600 | Al2N2 | 10.348 | 15 | −38.04971 | 0.057 | 0.0006 |
| VASP | r2scan+rvv10 | 600 | Al2N2 | 10.348 | 56 | −38.05494 | 0.065 | 0.0033 |
| VASP | r2scan+rvv10 (spin) | 500 | Li2O1 | 7.961 | 16 | −19.90133 |  | 0.0000 |
| VASP | r2scan+rvv10 | 600 | Li2O1 | 7.968 | 10 | −19.90801 | 0.002 | 0.0000 |
| VASP | r2scan+rvv10 | 600 | Li2O1 | 7.968 | 35 | −19.90823 | 0.003 | 0.0000 |
| VASP | r2scan+rvv10 (spin) | 500 | Li6P2 | 14.714 | 10 | −48.40952 |  | 0.0117 |
| VASP | r2scan+rvv10 | 600 | Li6P2 | 14.565 | 8 | −48.41711 | 0.006 | 0.0061 |
| VASP | r2scan+rvv10 | 600 | Li6P2 | 14.565 | 24 | −48.44381 | −0.128 | 0.0093 |
| VASP | r2scan+rvv10 (spin) | 500 | Li40Al8O32 | 9.127 | 5 | −594.12028 |  | 0.1358 |
| VASP | r2scan+rvv10 | 600 | Li40Al8O32 | 9.089 | 4 | −594.29180 | 0.022 | 0.0240 |
| VASP | r2scan+rvv10 | 600 | Li40Al8O32 | 9.089 | 12 | −594.29353 | 0.022 | 0.0238 |
